# HSE06 under pressure for F1-1: Na5Zn3CuSi3Se3Cl18

Its self-consistent runs, the preliminary ones and those for corrections included. Energies and band edges depend on the cutoff and k-points, and different programs and functionals share no zero. A gap that is reported also takes in k-points off these meshes
| Program | Functional | Cutoff (eV) | Cell | Å³/atom | k-points | Energy (eV) | Band edges on its mesh (eV) | Pressure (GPa) | Largest force (eV/Å) |
| --- | --- | --- | --- | --- | --- | --- | --- | --- | --- |
| Our DFT code | r2scan+rvv10 | 500 | Na5Cu1Zn3Si3Se3Cl18 | 25.262 | 30 | −61929.11661 | 3.2388 6.2251 | 0.046 | 0.0014 |
| Our DFT code | r2scan+rvv10 | 500 | Na5Cu1Zn3Si3Se3Cl18 | 25.516 | 30 | −61929.11175 | 3.1565 6.1223 | −0.091 | 0.0024 |
| Our DFT code | r2scan+rvv10 | 500 | Na5Cu1Zn3Si3Se3Cl18 | 25.516 | 30 | −61929.11474 | 3.1551 6.1250 | −0.086 | 0.0022 |
| Our DFT code | r2scan+rvv10 | 500 | Na5Cu1Zn3Si3Se3Cl18 | 25.516 | 30 | −61929.11427 | 3.1518 6.1294 | −0.089 | 0.0010 |
| Our DFT code | r2scan+rvv10 | 500 | Na5Cu1Zn3Si3Se3Cl18 | 25.262 | 30 | −61929.11287 | 3.2357 6.2262 | 0.052 | 0.0020 |
| Our DFT code | r2scan+rvv10 | 500 | Na5Cu1Zn3Si3Se3Cl18 | 25.262 | 30 | −61929.11251 | 3.2485 6.2222 | 0.035 | 0.0007 |
| Our DFT code | r2scan+rvv10 | 500 | Na5Cu1Zn3Si3Se3Cl18 | 25.262 | 30 | −61929.11259 | 3.2408 6.2277 | 0.049 | 0.0008 |
| Our DFT code | r2scan+rvv10 | 500 | Na5Cu1Zn3Si3Se3Cl18 | 24.762 | 30 | −61929.09675 | 3.4129 6.4278 | 0.344 | 0.0009 |
| Our DFT code | r2scan+rvv10 | 500 | Na5Cu1Zn3Si3Se3Cl18 | 25.773 | 30 | −61929.10764 | 3.0692 6.0285 | −0.212 | 0.0005 |
| Our DFT code | r2scan+rvv10 | 500 | Na5Cu1Zn3Si3Se3Cl18 | 24.762 | 30 | −61929.09678 | 3.4129 6.4278 | 0.344 | 0.0009 |
| Our DFT code | r2scan+rvv10 | 500 | Na5Cu1Zn3Si3Se3Cl18 | 25.773 | 30 | −61929.10762 | 3.0692 6.0285 | −0.212 | 0.0005 |
| Our DFT code | hse06 | 500 | Na5Cu1Zn3Si3Se3Cl18 | 25.262 | 4 | −61819.32666 | 2.3555 6.4932 |  |  |
| Our DFT code | r2scan+rvv10 | 500 | Na5Cu1Zn3Si3Se3Cl18 | 24.762 | 10 | −61929.09667 | 3.4130 6.4278 |  |  |
| Our DFT code | r2scan+rvv10 | 500 | Na5Cu1Zn3Si3Se3Cl18 | 25.262 | 10 | −61929.11650 | 3.2389 6.2252 |  |  |
| Our DFT code | r2scan+rvv10 | 500 | Na5Cu1Zn3Si3Se3Cl18 | 25.773 | 7 | −61929.10736 | 3.0693 6.0285 |  |  |
| Our DFT code | hse06 | 500 | Na5Cu1Zn3Si3Se3Cl18 | 24.762 | 4 | −61819.16731 | 2.5418 6.6988 |  |  |
| Our DFT code | hse06 | 500 | Na5Cu1Zn3Si3Se3Cl18 | 25.262 | 4 | −61819.32790 | 2.3592 6.4952 |  |  |
| Our DFT code | hse06 | 500 | Na5Cu1Zn3Si3Se3Cl18 | 25.773 | 4 | −61819.45835 | 2.1833 6.2974 |  |  |
